# More states and competing phases in DFT: Dy5Al2N3F12

DFT here is VASP in r²SCAN+rVV10.

S9, as DFT relaxed it:
P1; a 5.846, b 7.983, c 13.029, α 74.0, β 84.9, γ 82.3
Dy 0.171 0.957 0.084
Dy 0.685 0.038 0.912
Dy 0.900 0.947 0.347
Dy 0.376 0.778 0.523
Dy 0.832 0.403 0.468
Dy 0.344 0.228 0.646
Dy 0.244 0.776 0.795
Dy 0.690 0.616 0.208
Dy 0.836 0.504 0.762
Dy 0.281 0.303 0.269
Al 0.992 0.640 0.999
Al 0.489 0.633 0.010
Al 0.134 0.301 0.942
Al 0.613 0.241 0.075
N 0.045 0.536 0.889
N 0.509 0.437 0.124
N 0.394 0.171 0.004
N 0.884 0.176 0.001
N 0.225 0.779 0.975
N 0.715 0.760 0.027
F 0.662 0.936 0.482
F 0.258 0.000 0.389
F 0.682 0.182 0.574
F 0.203 0.288 0.480
F 0.560 0.700 0.680
F 0.102 0.678 0.665
F 0.485 0.488 0.562
F 0.977 0.403 0.620
F 0.140 0.271 0.801
F 0.603 0.105 0.224
F 0.898 0.212 0.368
F 0.534 0.418 0.347
F 0.898 0.837 0.210
F 0.459 0.998 0.782
F 0.263 0.978 0.618
F 0.015 0.512 0.310
F 0.083 0.708 0.451
F 0.664 0.691 0.393
F 0.103 0.118 0.210
F 0.608 0.299 0.765
F 0.368 0.780 0.220
F 0.942 0.966 0.786
F 0.552 0.578 0.882
F 0.017 0.477 0.128
Dy has 6 to 8 N/F at 2.14–2.57 Å; Al has 4 N/F at 1.82–1.95 Å.

The relaxation of S9 on the coarser k-mesh, printed by the script:
step   energy/eV  volume/Å³  force/(eV/Å)  pressure/GPa  cycles
   1  -625.90829    589.188        0.2112        -1.892      10
   2  -625.98677    577.851        0.1214         0.063      12
   3  -625.97949    576.732        0.1915         0.345      11
   4  -625.99344    578.445        0.0169        -0.017      12

VASP's OSZICAR for S9, on the final 4×3×2 k-mesh:
       N       E                     dE             d eps       ncg     rms          rms(c)
DAV:   1    -0.626054037637E+03   -0.62605E+03   -0.87389E+00  7504   0.164E+01    0.572E+00
DAV:   2    -0.626037855711E+03    0.16182E-01   -0.11087E+00  8288   0.504E+00    0.401E+00
DAV:   3    -0.626030184338E+03    0.76714E-02   -0.26149E-01  8776   0.267E+00    0.206E+00
DAV:   4    -0.626023324042E+03    0.68603E-02   -0.79145E-02  8800   0.153E+00    0.730E-01
DAV:   5    -0.626022029850E+03    0.12942E-02   -0.59213E-03  8408   0.390E-01    0.236E-01
DAV:   6    -0.626022200674E+03   -0.17082E-03   -0.20235E-03  8328   0.217E-01    0.148E-01
DAV:   7    -0.626022118193E+03    0.82481E-04   -0.17433E-04  7736   0.743E-02    0.678E-02
DAV:   8    -0.626022072571E+03    0.45622E-04   -0.90752E-05  7320   0.667E-02    0.205E-02
DAV:   9    -0.626022069139E+03    0.34321E-05   -0.61796E-05  6592   0.390E-02
   1 F= -.62602207E+03 E0= -.62602207E+03  d E =-.114811E-18

S10, as DFT relaxed it:
P1; a 5.472, b 7.625, c 14.253, α 79.9, β 87.6, γ 83.7
Dy 0.043 0.025 0.112
Dy 0.556 0.100 0.895
Dy 0.925 0.949 0.391
Dy 0.427 0.652 0.574
Dy 0.911 0.454 0.443
Dy 0.478 0.144 0.612
Dy 0.335 0.715 0.827
Dy 0.806 0.605 0.184
Dy 0.917 0.464 0.746
Dy 0.363 0.297 0.261
Al 0.864 0.726 0.952
Al 0.357 0.690 0.057
Al 0.064 0.318 0.948
Al 0.560 0.281 0.062
N 0.023 0.552 0.888
N 0.504 0.476 0.122
N 0.310 0.186 0.017
N 0.811 0.194 0.992
N 0.020 0.750 0.062
N 0.527 0.788 0.947
F 0.581 0.107 0.367
F 0.143 0.683 0.460
F 0.544 0.390 0.505
F 0.122 0.267 0.549
F 0.612 0.707 0.702
F 0.129 0.705 0.686
F 0.789 0.019 0.534
F 0.827 0.533 0.590
F 0.149 0.237 0.834
F 0.639 0.130 0.176
F 0.058 0.215 0.383
F 0.644 0.455 0.323
F 0.851 0.831 0.264
F 0.396 0.998 0.753
F 0.328 0.936 0.547
F 0.120 0.530 0.305
F 0.314 0.404 0.668
F 0.668 0.726 0.440
F 0.193 0.026 0.265
F 0.745 0.217 0.717
F 0.448 0.818 0.143
F 0.959 0.910 0.864
F 0.555 0.438 0.830
F 0.014 0.336 0.180
Dy has 5 to 8 N/F at 2.12–2.52 Å; Al has 4 N/F at 1.80–1.87 Å.

The relaxation of S10 on the coarser k-mesh, printed by the script:
step   energy/eV  volume/Å³  force/(eV/Å)  pressure/GPa  cycles
   1  -625.85083    593.932        0.3361        -1.931      10
   2  -625.94595    581.627        0.0421         0.097      12
   3  -625.94707    581.849        0.0221         0.047      10

VASP's OSZICAR for S10, on the final 4×3×2 k-mesh:
       N       E                     dE             d eps       ncg     rms          rms(c)
DAV:   1    -0.625976640751E+03   -0.62598E+03   -0.87345E+00  7624   0.166E+01    0.582E+00
DAV:   2    -0.625963864369E+03    0.12776E-01   -0.11418E+00  8304   0.517E+00    0.408E+00
DAV:   3    -0.625955821408E+03    0.80430E-02   -0.24485E-01  8928   0.254E+00    0.210E+00
DAV:   4    -0.625950201189E+03    0.56202E-02   -0.72147E-02  9008   0.147E+00    0.661E-01
DAV:   5    -0.625948988860E+03    0.12123E-02   -0.58449E-03  8320   0.400E-01    0.209E-01
DAV:   6    -0.625949138339E+03   -0.14948E-03   -0.21408E-03  8440   0.219E-01    0.137E-01
DAV:   7    -0.625949063064E+03    0.75275E-04   -0.12381E-04  7984   0.792E-02    0.641E-02
DAV:   8    -0.625949021484E+03    0.41580E-04   -0.91681E-05  7440   0.756E-02    0.171E-02
DAV:   9    -0.625949022647E+03   -0.11627E-05   -0.64103E-05  6944   0.418E-02
   1 F= -.62594902E+03 E0= -.62594902E+03  d E =-.427926E-11

S11, as DFT relaxed it:
P1; a 5.478, b 7.642, c 14.287, α 81.4, β 87.9, γ 85.1
Dy 0.004 0.016 0.883
Dy 0.491 0.955 0.088
Dy 0.883 0.074 0.587
Dy 0.364 0.306 0.425
Dy 0.860 0.570 0.549
Dy 0.339 0.859 0.404
Dy 0.360 0.366 0.173
Dy 0.889 0.457 0.813
Dy 0.831 0.631 0.252
Dy 0.385 0.721 0.716
Al 0.923 0.317 0.049
Al 0.430 0.348 0.938
Al 0.991 0.729 0.043
Al 0.494 0.766 0.922
N 0.006 0.505 0.111
N 0.523 0.563 0.868
N 0.245 0.849 0.995
N 0.745 0.853 0.972
N 0.100 0.293 0.934
N 0.592 0.262 0.054
F 0.733 0.849 0.675
F 0.106 0.315 0.556
F 0.691 0.640 0.406
F 0.217 0.577 0.449
F 0.611 0.400 0.302
F 0.121 0.432 0.309
F 0.577 0.045 0.473
F 0.056 0.815 0.313
F 0.891 0.854 0.142
F 0.402 0.925 0.815
F 0.486 0.723 0.553
F 0.652 0.491 0.683
F 0.530 0.852 0.263
F 0.373 0.139 0.304
F 0.091 0.107 0.443
F 0.113 0.546 0.674
F 0.933 0.177 0.730
F 0.238 0.974 0.637
F 0.997 0.827 0.519
F 0.651 0.333 0.529
F 0.629 0.220 0.863
F 0.125 0.152 0.129
F 0.501 0.634 0.156
F 0.036 0.730 0.810
Dy has 6 to 9 N/F at 2.13–2.51 Å; Al has 4 N/F at 1.79–1.91 Å.

The relaxation of S11 on the coarser k-mesh, printed by the script:
step   energy/eV  volume/Å³  force/(eV/Å)  pressure/GPa  cycles
   1  -625.88658    599.159        0.2727        -1.851      10
   2   -625.9626    588.964        0.0285         0.071      12

VASP's OSZICAR for S11, on the final 4×3×2 k-mesh:
       N       E                     dE             d eps       ncg     rms          rms(c)
DAV:   1    -0.626004552911E+03   -0.62600E+03   -0.93533E+00  7784   0.172E+01    0.573E+00
DAV:   2    -0.625981925655E+03    0.22627E-01   -0.11780E+00  8296   0.539E+00    0.419E+00
DAV:   3    -0.625972865809E+03    0.90598E-02   -0.30350E-01  8872   0.281E+00    0.228E+00
DAV:   4    -0.625967241669E+03    0.56241E-02   -0.10346E-01  8720   0.208E+00    0.844E-01
DAV:   5    -0.625964280773E+03    0.29609E-02   -0.13519E-02  8568   0.640E-01    0.270E-01
DAV:   6    -0.625964310745E+03   -0.29971E-04   -0.54623E-03  8192   0.392E-01    0.144E-01
DAV:   7    -0.625964250682E+03    0.60063E-04   -0.57760E-04  8024   0.105E-01    0.916E-02
DAV:   8    -0.625964153003E+03    0.97679E-04   -0.83857E-05  6696   0.132E-01    0.479E-02
DAV:   9    -0.625964122115E+03    0.30888E-04   -0.24833E-04  8016   0.116E-01    0.221E-02
DAV:  10    -0.625964130496E+03   -0.83817E-05   -0.13569E-04  7424   0.633E-02    0.243E-02
DAV:  11    -0.625964130528E+03   -0.31356E-07   -0.45165E-06  4096   0.117E-02
   1 F= -.62596413E+03 E0= -.62596413E+03  d E =-.347235E-12

S12, as DFT relaxed it:
P1; a 5.908, b 7.790, c 13.245, α 73.7, β 87.1, γ 80.9
Dy 0.171 0.960 0.092
Dy 0.674 0.045 0.914
Dy 0.832 0.936 0.353
Dy 0.355 0.830 0.531
Dy 0.771 0.365 0.474
Dy 0.349 0.269 0.654
Dy 0.223 0.797 0.800
Dy 0.720 0.602 0.206
Dy 0.822 0.540 0.748
Dy 0.309 0.299 0.255
Al 0.990 0.648 0.996
Al 0.490 0.643 0.009
Al 0.114 0.307 0.937
Al 0.611 0.246 0.067
N 0.027 0.552 0.884
N 0.520 0.440 0.119
N 0.380 0.178 0.003
N 0.881 0.180 0.002
N 0.216 0.789 0.977
N 0.717 0.765 0.029
F 0.445 0.037 0.385
F 0.143 0.766 0.424
F 0.693 0.165 0.613
F 0.229 0.030 0.621
F 0.526 0.750 0.693
F 0.105 0.695 0.663
F 0.724 0.825 0.517
F 0.985 0.417 0.600
F 0.103 0.285 0.797
F 0.601 0.086 0.203
F 0.962 0.109 0.441
F 0.633 0.341 0.323
F 0.928 0.815 0.219
F 0.595 0.329 0.771
F 0.427 0.024 0.791
F 0.024 0.444 0.328
F 0.389 0.327 0.481
F 0.684 0.660 0.377
F 0.088 0.100 0.239
F 0.509 0.529 0.578
F 0.386 0.750 0.216
F 0.898 0.962 0.790
F 0.543 0.590 0.883
F 0.037 0.475 0.125
Dy has 6 to 8 N/F at 2.12–2.50 Å; Al has 4 N/F at 1.82–1.91 Å.

The relaxation of S12 on the coarser k-mesh, printed by the script:
step   energy/eV  volume/Å³  force/(eV/Å)  pressure/GPa  cycles
   1   -625.8202    592.271        0.2249        -1.977      11
   2  -625.88045    583.282        0.2453        -1.007      11
   3  -625.91665    577.223        0.1019         0.317      11
   4  -625.92274    577.881        0.0323        -0.063      12

VASP's OSZICAR for S12, on the final 4×3×2 k-mesh:
       N       E                     dE             d eps       ncg     rms          rms(c)
DAV:   1    -0.625978524812E+03   -0.62598E+03   -0.87035E+00  7520   0.166E+01    0.575E+00
DAV:   2    -0.625962727279E+03    0.15798E-01   -0.11074E+00  8304   0.503E+00    0.405E+00
DAV:   3    -0.625956076909E+03    0.66504E-02   -0.26313E-01  8848   0.266E+00    0.206E+00
DAV:   4    -0.625948957036E+03    0.71199E-02   -0.80204E-02  8696   0.155E+00    0.717E-01
DAV:   5    -0.625947733221E+03    0.12238E-02   -0.55595E-03  8472   0.383E-01    0.233E-01
DAV:   6    -0.625947886873E+03   -0.15365E-03   -0.19631E-03  8336   0.207E-01    0.139E-01
DAV:   7    -0.625947814629E+03    0.72244E-04   -0.14416E-04  7472   0.711E-02    0.659E-02
DAV:   8    -0.625947768674E+03    0.45955E-04   -0.77486E-05  7104   0.648E-02    0.179E-02
DAV:   9    -0.625947767019E+03    0.16549E-05   -0.65455E-05  6696   0.383E-02
   1 F= -.62594777E+03 E0= -.62594777E+03  d E =-.824590E-19

S13, as DFT relaxed it:
P1; a 5.415, b 7.704, c 14.313, α 99.5, β 90.3, γ 90.4
Dy 0.034 0.991 0.885
Dy 0.538 0.055 0.091
Dy 0.093 0.922 0.586
Dy 0.582 0.712 0.411
Dy 0.063 0.453 0.570
Dy 0.574 0.157 0.391
Dy 0.666 0.658 0.169
Dy 0.166 0.551 0.811
Dy 0.152 0.398 0.245
Dy 0.651 0.245 0.731
Al 0.117 0.695 0.044
Al 0.617 0.662 0.936
Al 0.982 0.284 0.044
Al 0.481 0.250 0.932
N 0.003 0.511 0.104
N 0.502 0.443 0.875
N 0.753 0.149 0.972
N 0.254 0.159 0.003
N 0.953 0.718 0.929
N 0.454 0.754 0.051
F 0.446 0.038 0.629
F 0.838 0.684 0.533
F 0.448 0.428 0.363
F 0.715 0.354 0.508
F 0.343 0.665 0.277
F 0.865 0.590 0.311
F 0.326 0.931 0.442
F 0.916 0.258 0.338
F 0.912 0.197 0.154
F 0.406 0.098 0.819
F 0.250 0.252 0.479
F 0.347 0.395 0.675
F 0.378 0.137 0.246
F 0.670 0.893 0.298
F 0.805 0.966 0.471
F 0.837 0.493 0.703
F 0.165 0.715 0.683
F 0.881 0.981 0.731
F 0.960 0.192 0.621
F 0.300 0.655 0.513
F 0.441 0.780 0.856
F 0.943 0.859 0.125
F 0.505 0.389 0.161
F 0.999 0.289 0.819
Dy has 5 to 8 N/F at 2.12–2.49 Å; Al has 4 N/F at 1.80–1.90 Å.

The relaxation of S13 on the coarser k-mesh, printed by the script:
step   energy/eV  volume/Å³  force/(eV/Å)  pressure/GPa  cycles
   1  -625.82162    600.463        0.2295        -1.869      10
   2  -625.91115    588.939        0.0328        -0.053      11

VASP's OSZICAR for S13, on the final 4×3×2 k-mesh:
       N       E                     dE             d eps       ncg     rms          rms(c)
DAV:   1    -0.625943437177E+03   -0.62594E+03   -0.88115E+00  7432   0.165E+01    0.585E+00
DAV:   2    -0.625927084970E+03    0.16352E-01   -0.11069E+00  8360   0.506E+00    0.403E+00
DAV:   3    -0.625921550097E+03    0.55349E-02   -0.25644E-01  8920   0.257E+00    0.203E+00
DAV:   4    -0.625915295745E+03    0.62544E-02   -0.73290E-02  8824   0.148E+00    0.660E-01
DAV:   5    -0.625914379755E+03    0.91599E-03   -0.48644E-03  8336   0.355E-01    0.207E-01
DAV:   6    -0.625914494147E+03   -0.11439E-03   -0.17076E-03  8464   0.196E-01    0.127E-01
DAV:   7    -0.625914459630E+03    0.34518E-04   -0.92619E-05  6904   0.674E-02    0.544E-02
DAV:   8    -0.625914435694E+03    0.23936E-04   -0.55737E-05  6560   0.593E-02    0.167E-02
DAV:   9    -0.625914434603E+03    0.10908E-05   -0.54889E-05  6176   0.357E-02
   1 F= -.62591443E+03 E0= -.62591443E+03  d E =-.117802E-21

S14, as DFT relaxed it:
P1; a 5.561, b 7.669, c 13.627, α 83.2, β 88.7, γ 84.6
Dy 0.019 0.047 0.115
Dy 0.525 0.088 0.903
Dy 0.869 0.963 0.436
Dy 0.409 0.703 0.573
Dy 0.933 0.446 0.462
Dy 0.415 0.164 0.623
Dy 0.275 0.708 0.839
Dy 0.762 0.653 0.211
Dy 0.829 0.456 0.748
Dy 0.367 0.315 0.288
Al 0.816 0.717 0.968
Al 0.323 0.691 0.078
Al 0.030 0.321 0.949
Al 0.528 0.294 0.074
N 0.964 0.549 0.895
N 0.493 0.491 0.141
N 0.280 0.202 0.018
N 0.779 0.201 0.002
N 0.987 0.743 0.083
N 0.485 0.787 0.965
F 0.524 0.076 0.380
F 0.116 0.710 0.464
F 0.733 0.219 0.520
F 0.325 0.384 0.471
F 0.579 0.706 0.725
F 0.462 0.433 0.648
F 0.640 0.921 0.573
F 0.056 0.311 0.626
F 0.101 0.246 0.828
F 0.585 0.144 0.188
F 0.058 0.196 0.389
F 0.681 0.435 0.338
F 0.679 0.179 0.746
F 0.327 0.984 0.756
F 0.182 0.974 0.554
F 0.118 0.663 0.690
F 0.647 0.717 0.425
F 0.089 0.543 0.309
F 0.913 0.898 0.279
F 0.793 0.584 0.584
F 0.410 0.833 0.170
F 0.918 0.899 0.883
F 0.490 0.437 0.843
F 0.055 0.262 0.206
Dy has 5 to 9 N/F at 2.15–2.61 Å; Al has 4 N/F at 1.81–1.89 Å.

The relaxation of S14 on the coarser k-mesh, printed by the script:
step   energy/eV  volume/Å³  force/(eV/Å)  pressure/GPa  cycles
   1  -625.90178    585.421        0.2913        -1.853      10
   2  -625.98527    574.573        0.0288         0.055      11

VASP's OSZICAR for S14, on the final 4×3×2 k-mesh:
       N       E                     dE             d eps       ncg     rms          rms(c)
DAV:   1    -0.626014566007E+03   -0.62601E+03   -0.88231E+00  7568   0.165E+01    0.583E+00
DAV:   2    -0.626000730981E+03    0.13835E-01   -0.10961E+00  8296   0.501E+00    0.402E+00
DAV:   3    -0.625994718833E+03    0.60121E-02   -0.25454E-01  8928   0.248E+00    0.206E+00
DAV:   4    -0.625988402916E+03    0.63159E-02   -0.71920E-02  8856   0.150E+00    0.683E-01
DAV:   5    -0.625987372929E+03    0.10300E-02   -0.50932E-03  8432   0.371E-01    0.219E-01
DAV:   6    -0.625987486317E+03   -0.11339E-03   -0.17922E-03  8448   0.211E-01    0.129E-01
DAV:   7    -0.625987433490E+03    0.52827E-04   -0.97672E-05  7216   0.683E-02    0.562E-02
DAV:   8    -0.625987406853E+03    0.26638E-04   -0.62351E-05  6576   0.576E-02    0.164E-02
DAV:   9    -0.625987406818E+03    0.35099E-07   -0.51995E-05  5968   0.334E-02
   1 F= -.62598741E+03 E0= -.62598741E+03  d E =-.560606E-30

S15, as DFT relaxed it:
P1; a 5.543, b 7.716, c 14.111, α 79.9, β 89.2, γ 86.8
Dy 0.112 0.984 0.130
Dy 0.615 0.059 0.914
Dy 0.935 0.990 0.440
Dy 0.452 0.699 0.573
Dy 0.951 0.481 0.454
Dy 0.441 0.157 0.616
Dy 0.349 0.684 0.839
Dy 0.837 0.585 0.193
Dy 0.892 0.442 0.757
Dy 0.375 0.293 0.280
Al 0.894 0.681 0.961
Al 0.388 0.650 0.068
Al 0.064 0.276 0.961
Al 0.561 0.242 0.079
N 0.038 0.508 0.900
N 0.527 0.441 0.135
N 0.338 0.157 0.007
N 0.836 0.149 0.033
N 0.061 0.714 0.070
N 0.565 0.749 0.958
F 0.679 0.926 0.572
F 0.887 0.829 0.248
F 0.768 0.235 0.518
F 0.360 0.443 0.533
F 0.628 0.678 0.719
F 0.180 0.629 0.690
F 0.171 0.234 0.437
F 0.126 0.278 0.670
F 0.987 0.190 0.852
F 0.478 0.095 0.189
F 0.147 0.530 0.315
F 0.681 0.449 0.343
F 0.406 0.966 0.758
F 0.213 0.954 0.568
F 0.154 0.037 0.314
F 0.796 0.526 0.593
F 0.146 0.729 0.465
F 0.694 0.734 0.440
F 0.615 0.098 0.371
F 0.657 0.233 0.722
F 0.480 0.778 0.155
F 0.998 0.857 0.870
F 0.550 0.414 0.847
F 0.030 0.317 0.201
Dy has 4 to 8 N/F at 2.09–2.51 Å; Al has 4 N/F at 1.80–1.89 Å.

The relaxation of S15 on the coarser k-mesh, printed by the script:
step   energy/eV  volume/Å³  force/(eV/Å)  pressure/GPa  cycles
   1  -625.64765    605.673         0.371         -1.88      10
   2  -625.70444    595.308        0.3456        -0.509      11
   3  -625.73285    593.248        0.2368        -0.083      11
   4  -625.74114    592.879        0.1916         0.149      13
   5  -625.75143    593.341        0.1204        -0.026      11
   6  -625.75203    593.124        0.0776          0.01      11
   7  -625.75279    593.324        0.0092        -0.037      11

VASP's OSZICAR for S15, on the final 4×3×2 k-mesh:
       N       E                     dE             d eps       ncg     rms          rms(c)
DAV:   1    -0.625776176385E+03   -0.62578E+03   -0.87306E+00  7576   0.166E+01    0.575E+00
DAV:   2    -0.625772335361E+03    0.38410E-02   -0.11908E+00  8288   0.540E+00    0.409E+00
DAV:   3    -0.625762144152E+03    0.10191E-01   -0.23504E-01  8912   0.253E+00    0.220E+00
DAV:   4    -0.625756655938E+03    0.54882E-02   -0.62743E-02  8880   0.139E+00    0.677E-01
DAV:   5    -0.625755288486E+03    0.13675E-02   -0.58226E-03  8416   0.414E-01    0.218E-01
DAV:   6    -0.625755450167E+03   -0.16168E-03   -0.22587E-03  8416   0.239E-01    0.134E-01
DAV:   7    -0.625755309716E+03    0.14045E-03   -0.17924E-04  8384   0.112E-01    0.437E-02
DAV:   8    -0.625755283243E+03    0.26472E-04   -0.13645E-04  8008   0.756E-02    0.231E-02
DAV:   9    -0.625755272747E+03    0.10496E-04   -0.20832E-05  4976   0.450E-02
   1 F= -.62575527E+03 E0= -.62575527E+03  d E =-.255730E-15

S84, as DFT relaxed it:
Cc; a 7.993, b 25.893, c 5.828, α 90.0, β 98.8, γ 90.0
Dy 4a 0.978 0.957 0.195
Dy 4a 0.903 0.828 0.843
Dy 4a 0.927 0.726 0.264
Dy 4a 0.779 0.600 0.231
Dy 4a 0.069 0.620 0.835
Al 4a 0.834 0.502 0.014
Al 4a 0.203 0.531 0.141
N 4a 0.986 0.556 0.052
N 4a 0.801 0.999 0.406
N 4a 0.702 0.512 0.239
F 4a 0.146 0.683 0.112
F 4a 0.048 0.791 0.143
F 4a 0.408 0.736 0.085
F 4a 0.960 0.654 0.482
F 4a 0.861 0.660 0.971
F 4a 0.294 0.598 0.130
F 4a 0.738 0.773 0.013
F 4a 0.075 0.895 0.961
F 4a 0.673 0.684 0.266
F 4a 0.784 0.880 0.121
F 4a 0.075 0.896 0.447
F 4a 0.939 0.560 0.563
Dy has 6 to 8 N/F at 2.13–2.52 Å; Al has 4 N/F at 1.82–1.88 Å.

The relaxation of S84 on the coarser k-mesh, printed by the script:
step   energy/eV  volume/Å³  force/(eV/Å)  pressure/GPa  cycles
   1  -625.37554      608.6         0.201        -1.906      10
   2  -625.43948    596.506        0.1946        -0.359      10
   3  -625.46191    594.472        0.0579         0.346      11
   4  -625.46888    595.984        0.0246         -0.07      12

VASP's OSZICAR for S84, on the final 4×3×2 k-mesh:
       N       E                     dE             d eps       ncg     rms          rms(c)
DAV:   1    -0.625529221297E+03   -0.62553E+03   -0.87407E+00  7472   0.165E+01    0.574E+00
DAV:   2    -0.625511375290E+03    0.17846E-01   -0.11011E+00  8368   0.507E+00    0.407E+00
DAV:   3    -0.625504185283E+03    0.71900E-02   -0.25709E-01  8800   0.266E+00    0.207E+00
DAV:   4    -0.625497573075E+03    0.66122E-02   -0.83153E-02  8760   0.157E+00    0.698E-01
DAV:   5    -0.625496213391E+03    0.13597E-02   -0.56688E-03  8440   0.399E-01    0.226E-01
DAV:   6    -0.625496377335E+03   -0.16394E-03   -0.21099E-03  8432   0.208E-01    0.147E-01
DAV:   7    -0.625496288498E+03    0.88838E-04   -0.13632E-04  7672   0.737E-02    0.709E-02
DAV:   8    -0.625496232371E+03    0.56127E-04   -0.85842E-05  7224   0.700E-02    0.180E-02
DAV:   9    -0.625496233290E+03   -0.91930E-06   -0.74171E-05  7048   0.423E-02
   1 F= -.62549623E+03 E0= -.62549623E+03  d E =-.967404E-20

S236, as DFT relaxed it:
Cc; a 7.620, b 25.054, c 5.937, α 90.0, β 99.1, γ 90.0
Dy 4a 0.997 0.953 0.175
Dy 4a 0.881 0.824 0.825
Dy 4a 0.891 0.735 0.254
Dy 4a 0.797 0.601 0.213
Dy 4a 0.058 0.631 0.803
Al 4a 0.857 0.503 0.976
Al 4a 0.232 0.534 0.099
N 4a 0.009 0.559 0.013
N 4a 0.328 0.503 0.375
N 4a 0.721 0.513 0.201
F 4a 0.777 0.796 0.465
F 4a 0.027 0.804 0.159
F 4a 0.640 0.686 0.174
F 4a 0.879 0.664 0.505
F 4a 0.031 0.661 0.158
F 4a 0.924 0.733 0.870
F 4a 0.326 0.603 0.059
F 4a 0.668 0.781 0.998
F 4a 0.064 0.894 0.907
F 4a 0.270 0.619 0.586
F 4a 0.196 0.890 0.353
F 4a 0.961 0.563 0.530
Dy has 6 to 8 N/F at 2.13–2.56 Å; Al has 4 N/F at 1.81–1.91 Å.

The relaxation of S236 on the coarser k-mesh, printed by the script:
step   energy/eV  volume/Å³  force/(eV/Å)  pressure/GPa  cycles
   1  -625.20864    582.785        0.2211        -1.968      10
   2  -625.29466    571.194        0.2198        -0.843      11
   3  -625.34124    563.862         0.059         0.036      12
   4  -625.34503    561.905        0.0556         -0.01      10
   5  -625.34639    559.222        0.0549         0.025      11
   6  -625.34916    558.715          0.05         0.151      11
   7  -625.35037    559.488        0.0139        -0.048      11

VASP's OSZICAR for S236, on the final 4×3×2 k-mesh:
       N       E                     dE             d eps       ncg     rms          rms(c)
DAV:   1    -0.625408133557E+03   -0.62541E+03   -0.87456E+00  7568   0.166E+01    0.575E+00
DAV:   2    -0.625389194814E+03    0.18939E-01   -0.10841E+00  8296   0.489E+00    0.400E+00
DAV:   3    -0.625383163435E+03    0.60314E-02   -0.26377E-01  8800   0.260E+00    0.204E+00
DAV:   4    -0.625375904467E+03    0.72590E-02   -0.77501E-02  8752   0.153E+00    0.747E-01
DAV:   5    -0.625374929412E+03    0.97505E-03   -0.52313E-03  8328   0.357E-01    0.234E-01
DAV:   6    -0.625375039442E+03   -0.11003E-03   -0.16686E-03  8416   0.198E-01    0.135E-01
DAV:   7    -0.625374989000E+03    0.50442E-04   -0.13375E-04  7376   0.616E-02    0.657E-02
DAV:   8    -0.625374956489E+03    0.32510E-04   -0.61202E-05  6856   0.565E-02    0.180E-02
DAV:   9    -0.625374955517E+03    0.97193E-06   -0.49601E-05  6104   0.330E-02
   1 F= -.62537496E+03 E0= -.62537496E+03  d E =-.384510E-18

S521, as DFT relaxed it:
Pc; a 9.662, b 9.564, c 6.040, α 90.0, β 98.3, γ 90.0
Dy 2a 0.661 0.604 0.713
Dy 2a 0.327 0.862 0.860
Dy 2a 0.706 0.883 0.265
Dy 2a 0.328 0.364 0.851
Dy 2a 0.968 0.236 0.452
Al 2a 0.058 0.086 0.975
Al 2a 0.918 0.406 0.933
N 2a 0.088 0.067 0.291
N 2a 0.909 0.439 0.238
N 2a 0.949 0.229 0.834
F 2a 0.835 0.038 0.489
F 2a 0.258 0.448 0.156
F 2a 0.202 0.704 0.038
F 2a 0.728 0.285 0.511
F 2a 0.229 0.817 0.489
F 2a 0.342 0.049 0.682
F 2a 0.566 0.963 0.947
F 2a 0.504 0.487 0.453
F 2a 0.490 0.743 0.195
F 2a 0.464 0.732 0.657
F 2a 0.722 0.819 0.623
F 2a 0.715 0.392 0.870
Dy has 6 to 8 N/F at 2.10–2.56 Å; Al has 4 N/F at 1.84–1.95 Å.

The relaxation of S521 on the coarser k-mesh, printed by the script:
step   energy/eV  volume/Å³  force/(eV/Å)  pressure/GPa  cycles
   1  -625.26293    561.098         0.221         -1.94       9
   2  -625.32718    552.309        0.0452         0.076      11
   3  -625.32715    552.208        0.0319         0.039      11

VASP's OSZICAR for S521, on the final 4×3×3 k-mesh:
       N       E                     dE             d eps       ncg     rms          rms(c)
DAV:   1    -0.625352491129E+03   -0.62535E+03   -0.90421E+00  7608   0.168E+01    0.589E+00
DAV:   2    -0.625352379991E+03    0.11114E-03   -0.10050E+00  8384   0.473E+00    0.410E+00
DAV:   3    -0.625346498789E+03    0.58812E-02   -0.26424E-01  8864   0.262E+00    0.202E+00
DAV:   4    -0.625339013746E+03    0.74850E-02   -0.68916E-02  8728   0.160E+00    0.793E-01
DAV:   5    -0.625338506550E+03    0.50720E-03   -0.51206E-03  8488   0.319E-01    0.227E-01
DAV:   6    -0.625338603755E+03   -0.97205E-04   -0.14623E-03  8464   0.245E-01    0.149E-01
DAV:   7    -0.625338572125E+03    0.31630E-04   -0.27775E-04  8096   0.688E-02    0.326E-02
DAV:   8    -0.625338561047E+03    0.11078E-04   -0.68712E-05  6648   0.666E-02
   1 F= -.62533856E+03 E0= -.62533856E+03  d E =-.899963E-11

AlF3, as DFT relaxed it:
R-3c; a 4.800, b 4.800, c 12.484, α 90.0, β 90.0, γ 120.0
Al 6b 0.333 0.667 0.167
F 18e 0.268 0.333 0.083
Al has 6 F at 1.80 Å.

The relaxation of AlF3 on the coarser k-mesh, printed by the script:
step  energy/eV  volume/Å³  force/(eV/Å)  pressure/GPa  cycles
   1    -61.468     86.626        0.0061         -1.54       9
   2   -61.4812     84.902        0.0246        -1.185      10
   3  -61.48818     82.774        0.0044         0.057      11
   4   -61.4883     83.037        0.0039         0.054      16

VASP's OSZICAR for AlF3, on the final 6×7×6 k-mesh:
       N       E                     dE             d eps       ncg     rms          rms(c)
DAV:   1    -0.614975742760E+02   -0.61498E+02   -0.84338E-01 13380   0.105E+01    0.131E+00
DAV:   2    -0.614891217035E+02    0.84526E-02   -0.40079E-02 16376   0.233E+00    0.151E+00
DAV:   3    -0.614881061219E+02    0.10156E-02   -0.33486E-03 16300   0.530E-01    0.937E-01
DAV:   4    -0.614882601610E+02   -0.15404E-03   -0.54274E-04 16312   0.346E-01    0.187E-01
DAV:   5    -0.614883569572E+02   -0.96796E-04   -0.25883E-04 16340   0.135E-01    0.703E-02
DAV:   6    -0.614883381910E+02    0.18766E-04   -0.63191E-06 11096   0.301E-02    0.136E-02
DAV:   7    -0.614883403288E+02   -0.21378E-05   -0.41491E-06  9184   0.421E-02
   1 F= -.61488340E+02 E0= -.61488340E+02  d E =-.341442E-28

DyAlF6, as DFT relaxed it:
Fm-3m; a 7.930, b 7.930, c 7.930, α 90.0, β 90.0, γ 90.0
Dy 4b 0.500 0.000 0.000
Al 4a 0.000 0.000 0.000
F 24e 0.227 0.000 0.000
Dy has 6 F at 2.16 Å; Al has 6 F at 1.80 Å.

The relaxation of DyAlF6 on the coarser k-mesh, printed by the script:
step  energy/eV  volume/Å³  force/(eV/Å)  pressure/GPa  cycles
   1  -88.49559    126.345        0.1681        -1.439       8
   2  -88.50635    124.653        0.0012         0.014      12

VASP's OSZICAR for DyAlF6, on the final 5×5×5 k-mesh:
       N       E                     dE             d eps       ncg     rms          rms(c)
DAV:   1    -0.885177250538E+02   -0.88518E+02   -0.11442E+00  1104   0.117E+01    0.216E+00
DAV:   2    -0.885062693723E+02    0.11456E-01   -0.83708E-02  1168   0.336E+00    0.145E+00
DAV:   3    -0.885059011465E+02    0.36823E-03   -0.20600E-02  1208   0.129E+00    0.793E-01
DAV:   4    -0.885060149638E+02   -0.11382E-03   -0.52339E-03  1208   0.106E+00    0.155E-01
DAV:   5    -0.885058435162E+02    0.17145E-03   -0.99035E-04  1224   0.375E-01    0.456E-02
DAV:   6    -0.885058224558E+02    0.21060E-04   -0.61837E-05  1040   0.802E-02    0.329E-02
DAV:   7    -0.885058329512E+02   -0.10495E-04   -0.97104E-06   992   0.480E-02    0.509E-03
DAV:   8    -0.885058310196E+02    0.19316E-05   -0.64352E-07   640   0.982E-03
   1 F= -.88505831E+02 E0= -.88505831E+02  d E =-.262096E-16

N, as DFT relaxed it:
P42/mnm; a 3.963, b 3.963, c 5.140, α 90.0, β 90.0, γ 90.0
N 4f 0.902 0.902 0.000
N–N contacts of 1.10 Å.

The relaxation of N on the coarser k-mesh, printed by the script:
step  energy/eV  volume/Å³  force/(eV/Å)  pressure/GPa  cycles
   1  -36.09055     89.163        0.7985          0.74       8
   2   -36.0929     87.388        0.8177         0.817       9
   3  -36.09998     82.655        0.3877         0.419       8
   4  -36.10111     82.069        0.0048        -0.115       8
   5  -36.10132     81.142        0.0217        -0.126       8
   6  -36.10168     80.093        0.0029        -0.033       7
   7  -36.10164     80.718        0.0047        -0.097       9

VASP's OSZICAR for N, on the final 8×8×7 k-mesh:
       N       E                     dE             d eps       ncg     rms          rms(c)
DAV:   1    -0.361053631932E+02   -0.36105E+02   -0.62533E-01  2880   0.129E+01    0.654E-01
DAV:   2    -0.361016075842E+02    0.37556E-02   -0.13183E-02  3856   0.107E+00    0.344E-01
DAV:   3    -0.361016013584E+02    0.62258E-05   -0.34395E-03  4232   0.624E-01    0.723E-02
DAV:   4    -0.361016443122E+02   -0.42954E-04   -0.12937E-04  4576   0.113E-01    0.242E-02
DAV:   5    -0.361016557763E+02   -0.11464E-04   -0.96922E-06  3792   0.270E-02    0.373E-03
DAV:   6    -0.361016569984E+02   -0.12221E-05   -0.75123E-07  3240   0.107E-02    0.120E-03
DAV:   7    -0.361016577201E+02   -0.72174E-06   -0.36363E-07  3216   0.700E-03
   1 F= -.36101658E+02 E0= -.36101658E+02  d E =-.258984E-11
